# Tests for magnetic moments: K8MnZn2Co2Cu2PtF24

The nominal charges in K8MnZn2Co2Cu2PtF24 are K +1, Mn +2, Zn +2, Co +2, Cu +2, Pt +2 and F -1.

Our DFT code, spin-polarised r²SCAN+U with U in eV of Co 3.91, Cu 2.77, Mn 2.96, Pt 3.06, polymorph F1 (state S1), seeded moments: free atoms (some lines and columns)
Crystal: 40 atoms, lattice volume = 544.878 Å³
Starting moments: Σ|m| = 15 μB on 6 of 40 sites
SCF iter   1: F=-77705.857507 eV  dr2=8.50e2  M=3.426 μB ∫|m|=4.531 μB
SCF iter   2: F=-78293.916208 eV  dr2=1.64e2  M=10.355 μB ∫|m|=10.538 μB
SCF iter  35: F=-78420.883893 eV  dr2=2.36e-4  M=13.000 μB ∫|m|=13.157 μB
SCF iter  68: F=-78420.873366 eV  dr2=1.04e-5  M=13.000 μB ∫|m|=13.156 μB
SCF converged after 68 iterations
Magnetization: 13.0000 μB (191.0000 up, 178.0000 down)
Absolute magnetization: 13.1391 μB (∫|ρ↑−ρ↓|, with the PAW one-centre terms)
E sigma→0 (E₀):  -78420.873366 eV

Our DFT code, spin-polarised r²SCAN+U with U in eV of Co 3.91, Cu 2.77, Mn 2.96, Pt 3.06, polymorph F1 (state S1), seeded moments: nominal charges (some lines and columns)
Crystal: 40 atoms, lattice volume = 544.878 Å³
Starting moments: Σ|m| = 14.25 μB on 6 of 40 sites
SCF iter   1: dr2=8.24e2  M=4.428 μB ∫|m|=5.287 μB
SCF iter   2: dr2=6.09e1  M=11.093 μB ∫|m|=11.536 μB
SCF iter  11: F=-78420.613418 eV  dr2=8.49e-2  M=13.000 μB ∫|m|=13.478 μB
SCF iter  20: F=-78420.873373 eV  dr2=2.76e-5  M=13.000 μB ∫|m|=13.156 μB
SCF converged after 20 iterations
Magnetization: 13.0000 μB (191.0000 up, 178.0000 down)
Absolute magnetization: 13.1393 μB (∫|ρ↑−ρ↓|, with the PAW one-centre terms)
E sigma→0 (E₀):  -78420.873373 eV

Our DFT code, spin-polarised r²SCAN+U with U in eV of Co 3.91, Cu 2.77, Mn 2.96, Pt 3.06, polymorph F1 (state S1), seeded moments: last state (some lines and columns)
Crystal: 40 atoms, lattice volume = 544.878 Å³
Starting moments: Σ|m| = 11.65 μB on 5 of 40 sites
SCF iter   1: dr2=8.43e2  M=2.991 μB ∫|m|=3.315 μB
SCF iter   2: dr2=7.09e1  M=9.000 μB ∫|m|=9.544 μB
SCF iter  10: F=-78421.078684 eV  dr2=8.45e-4  M=13.000 μB ∫|m|=13.176 μB
SCF iter  19: F=-78421.086150 eV  dr2=4.96e-6  M=13.000 μB ∫|m|=13.183 μB
SCF converged after 19 iterations
Magnetization: 13.0000 μB (191.0000 up, 178.0000 down)
Absolute magnetization: 13.1598 μB (∫|ρ↑−ρ↓|, with the PAW one-centre terms)
E sigma→0 (E₀):  -78421.086150 eV

Our DFT code, spin-polarised r²SCAN+U with U in eV of Co 3.84, Cu 1.75, Mn 2.52, Pt 1.47, polymorph S400 (state S1278), seeded moments: free atoms (some lines and columns)
Crystal: 40 atoms, lattice volume = 542.551 Å³
Starting moments: Σ|m| = 15 μB on 6 of 40 sites
SCF iter   1: F=-77718.994049 eV  dr2=8.39e2  M=3.507 μB ∫|m|=4.993 μB
SCF iter   2: F=-78313.115942 eV  dr2=1.38e2  M=14.176 μB ∫|m|=14.275 μB
SCF iter  16: F=-78421.504694 eV  dr2=1.28e-2  M=11.000 μB ∫|m|=14.645 μB
SCF iter  30: F=-78421.510222 eV  dr2=7.13e-6  M=11.000 μB ∫|m|=14.587 μB
SCF converged after 30 iterations
Magnetization: 11.0000 μB (190.0000 up, 179.0000 down)
Absolute magnetization: 14.5760 μB (∫|ρ↑−ρ↓|, with the PAW one-centre terms)
E sigma→0 (E₀):  -78421.510222 eV

Our DFT code, spin-polarised r²SCAN+U with U in eV of Co 3.84, Cu 1.75, Mn 2.52, Pt 1.47, polymorph S400 (state S1278), seeded moments: nominal charges (some lines and columns)
Crystal: 40 atoms, lattice volume = 542.551 Å³
Starting moments: Σ|m| = 14.25 μB on 6 of 40 sites
SCF iter   1: dr2=8.14e2  M=3.932 μB ∫|m|=5.274 μB
SCF iter   2: dr2=7.58e1  M=10.100 μB ∫|m|=10.525 μB
SCF iter  18: F=-78420.411690 eV  dr2=3.63e-3  M=14.880 μB ∫|m|=15.054 μB
SCF iter  35: F=-78420.409768 eV  dr2=5.26e-6  M=14.827 μB ∫|m|=15.005 μB
SCF converged after 35 iterations
Magnetization: 14.8271 μB (191.9135 up, 177.0865 down)
Absolute magnetization: 14.9919 μB (∫|ρ↑−ρ↓|, with the PAW one-centre terms)
E sigma→0 (E₀):  -78420.405634 eV

Our DFT code, spin-polarised r²SCAN+U with U in eV of Co 3.84, Cu 1.75, Mn 2.52, Pt 1.47, polymorph S400 (state S1278), seeded moments: last state (some lines and columns)
Crystal: 40 atoms, lattice volume = 542.551 Å³
Starting moments: Σ|m| = 13.23 μB on 6 of 40 sites
SCF iter   1: dr2=8.25e2  M=3.758 μB ∫|m|=4.715 μB
SCF iter   2: dr2=8.18e1  M=10.055 μB ∫|m|=10.455 μB
SCF iter  10: F=-78421.225834 eV  dr2=1.14e-1  M=15.000 μB ∫|m|=15.224 μB
SCF iter  18: F=-78421.276440 eV  dr2=5.20e-6  M=15.000 μB ∫|m|=15.215 μB
SCF converged after 18 iterations
Magnetization: 14.9997 μB (191.9999 up, 177.0001 down)
Absolute magnetization: 15.1897 μB (∫|ρ↑−ρ↓|, with the PAW one-centre terms)
E sigma→0 (E₀):  -78421.276423 eV

Our DFT code, spin-polarised r²SCAN+U with U in eV of Co 4.08, Cu 1.97, Mn 2.47, Pt 2.75, polymorph S147, seeded moments: free atoms (some lines and columns)
Crystal: 40 atoms, lattice volume = 548.101 Å³
Starting moments: Σ|m| = 15 μB on 6 of 40 sites
SCF iter   1: F=-77738.608064 eV  dr2=8.15e2  M=5.055 μB ∫|m|=5.600 μB
SCF iter   2: F=-78329.872415 eV  dr2=1.18e2  M=15.000 μB ∫|m|=15.078 μB
SCF iter  30: F=-78421.103435 eV  dr2=3.08e-4  M=13.000 μB ∫|m|=13.247 μB
SCF iter  59: F=-78421.131779 eV  dr2=2.11e-6  M=13.000 μB ∫|m|=13.251 μB
SCF converged after 59 iterations
Magnetization: 13.0000 μB (191.0000 up, 178.0000 down)
Absolute magnetization: 13.2139 μB (∫|ρ↑−ρ↓|, with the PAW one-centre terms)
E sigma→0 (E₀):  -78421.131779 eV

Our DFT code, spin-polarised r²SCAN+U with U in eV of Co 4.08, Cu 1.97, Mn 2.47, Pt 2.75, polymorph S147, seeded moments: nominal charges (some lines and columns)
Crystal: 40 atoms, lattice volume = 548.101 Å³
Starting moments: Σ|m| = 14.25 μB on 6 of 40 sites
SCF iter   1: dr2=8.02e2  M=5.630 μB ∫|m|=5.960 μB
SCF iter   2: dr2=3.80e2  M=6.096 μB ∫|m|=6.711 μB
SCF iter  13: F=-78420.712782 eV  dr2=7.52e-3  M=13.000 μB ∫|m|=13.225 μB
SCF iter  25: F=-78420.715560 eV  dr2=6.50e-6  M=13.000 μB ∫|m|=13.228 μB
SCF converged after 25 iterations
Magnetization: 13.0000 μB (191.0000 up, 178.0000 down)
Absolute magnetization: 13.1950 μB (∫|ρ↑−ρ↓|, with the PAW one-centre terms)
E sigma→0 (E₀):  -78420.715560 eV

Our DFT code, spin-polarised r²SCAN+U with U in eV of Co 4.08, Cu 1.97, Mn 2.47, Pt 2.75, polymorph S147, seeded moments: last state (some lines and columns)
Crystal: 40 atoms, lattice volume = 548.101 Å³
Starting moments: Σ|m| = 11.82 μB on 5 of 40 sites
SCF iter   1: dr2=7.99e2  M=4.190 μB ∫|m|=4.360 μB
SCF iter   2: dr2=7.18e1  M=9.000 μB ∫|m|=9.525 μB
SCF iter  10: F=-78421.115440 eV  dr2=1.35e-3  M=13.000 μB ∫|m|=13.226 μB
SCF iter  19: F=-78421.120276 eV  dr2=3.62e-6  M=13.000 μB ∫|m|=13.250 μB
SCF converged after 19 iterations
Magnetization: 13.0000 μB (191.0000 up, 178.0000 down)
Absolute magnetization: 13.2123 μB (∫|ρ↑−ρ↓|, with the PAW one-centre terms)
E sigma→0 (E₀):  -78421.120276 eV

Our DFT code, spin-polarised r²SCAN+U with U in eV of Co 3.75, Cu 2.04 (matched to HSE06), Mn 2.63, Pt 2.85, polymorph S366 (state S399), seeded moments: free atoms (some lines and columns)
Crystal: 40 atoms, lattice volume = 543.979 Å³
Starting moments: Σ|m| = 15 μB on 6 of 40 sites
SCF iter   1: F=-77676.201010 eV  dr2=8.85e2  M=3.452 μB ∫|m|=4.422 μB
SCF iter   2: F=-78342.144751 eV  dr2=1.01e2  M=15.000 μB ∫|m|=15.084 μB
SCF iter  24: F=-78421.265497 eV  dr2=1.60e-4  M=13.000 μB ∫|m|=13.185 μB
SCF iter  47: F=-78421.287309 eV  dr2=5.54e-6  M=13.000 μB ∫|m|=13.185 μB
SCF converged after 47 iterations
Magnetization: 13.0000 μB (191.0000 up, 178.0000 down)
Absolute magnetization: 13.1655 μB (∫|ρ↑−ρ↓|, with the PAW one-centre terms)
E sigma→0 (E₀):  -78421.287309 eV

Our DFT code, spin-polarised r²SCAN+U with U in eV of Co 3.75, Cu 2.04 (matched to HSE06), Mn 2.63, Pt 2.85, polymorph S366 (state S399), seeded moments: nominal charges (some lines and columns)
Crystal: 40 atoms, lattice volume = 543.979 Å³
Starting moments: Σ|m| = 14.25 μB on 6 of 40 sites
SCF iter   1: dr2=8.80e2  M=4.298 μB ∫|m|=5.026 μB
SCF iter   2: dr2=6.59e1  M=11.000 μB ∫|m|=11.439 μB
SCF iter  14: F=-78420.948577 eV  dr2=7.59e-3  M=13.000 μB ∫|m|=13.159 μB
SCF iter  26: F=-78420.953200 eV  dr2=3.82e-6  M=13.000 μB ∫|m|=13.162 μB
SCF converged after 26 iterations
Magnetization: 13.0000 μB (191.0000 up, 178.0000 down)
Absolute magnetization: 13.1482 μB (∫|ρ↑−ρ↓|, with the PAW one-centre terms)
E sigma→0 (E₀):  -78420.953200 eV

Our DFT code, spin-polarised r²SCAN+U with U in eV of Co 3.75, Cu 2.04 (matched to HSE06), Mn 2.63, Pt 2.85, polymorph S366 (state S399), seeded moments: last state (some lines and columns)
Crystal: 40 atoms, lattice volume = 543.979 Å³
Starting moments: Σ|m| = 11.98 μB on 5 of 40 sites
SCF iter   1: dr2=8.83e2  M=2.927 μB ∫|m|=3.175 μB
SCF iter   2: dr2=7.41e1  M=9.000 μB ∫|m|=9.474 μB
SCF iter   9: dr2=8.27e-3  M=13.000 μB ∫|m|=13.171 μB
SCF iter  17: F=-78421.288282 eV  dr2=2.53e-6  M=13.000 μB ∫|m|=13.185 μB
SCF converged after 17 iterations
Magnetization: 13.0000 μB (191.0000 up, 178.0000 down)
Absolute magnetization: 13.1650 μB (∫|ρ↑−ρ↓|, with the PAW one-centre terms)
E sigma→0 (E₀):  -78421.288282 eV

Our DFT code, spin-polarised r²SCAN+U with U in eV of Co 3.89, Cu 1.55, Mn 3.22, Pt 2.82, polymorph S416, seeded moments: free atoms (some lines and columns)
Crystal: 40 atoms, lattice volume = 545.409 Å³
Starting moments: Σ|m| = 15 μB on 6 of 40 sites
SCF iter   1: F=-77792.516242 eV  dr2=7.55e2  M=5.021 μB ∫|m|=5.826 μB
SCF iter   2: F=-78340.120334 eV  dr2=1.03e2  M=15.000 μB ∫|m|=15.075 μB
SCF iter  14: F=-78420.700526 eV  dr2=3.27e-3  M=13.000 μB ∫|m|=13.201 μB
SCF iter  27: F=-78420.695517 eV  dr2=7.82e-6  M=13.000 μB ∫|m|=13.201 μB
SCF converged after 27 iterations
Magnetization: 13.0000 μB (191.0000 up, 178.0000 down)
Absolute magnetization: 13.1673 μB (∫|ρ↑−ρ↓|, with the PAW one-centre terms)
E sigma→0 (E₀):  -78420.695517 eV

Our DFT code, spin-polarised r²SCAN+U with U in eV of Co 3.89, Cu 1.55, Mn 3.22, Pt 2.82, polymorph S416, seeded moments: nominal charges (some lines and columns)
Crystal: 40 atoms, lattice volume = 545.409 Å³
Starting moments: Σ|m| = 14.25 μB on 6 of 40 sites
SCF iter   1: dr2=8.08e2  M=5.074 μB ∫|m|=5.632 μB
SCF iter   2: dr2=6.13e1  M=9.171 μB ∫|m|=10.147 μB
SCF iter  10: F=-78420.435021 eV  dr2=1.21e-1  M=13.000 μB ∫|m|=13.562 μB
SCF iter  18: F=-78420.695536 eV  dr2=8.89e-6  M=13.000 μB ∫|m|=13.201 μB
SCF converged after 18 iterations
Magnetization: 13.0000 μB (191.0000 up, 178.0000 down)
Absolute magnetization: 13.1670 μB (∫|ρ↑−ρ↓|, with the PAW one-centre terms)
E sigma→0 (E₀):  -78420.695536 eV

Our DFT code, spin-polarised r²SCAN+U with U in eV of Co 3.89, Cu 1.55, Mn 3.22, Pt 2.82, polymorph S416, seeded moments: last state (some lines and columns)
Crystal: 40 atoms, lattice volume = 545.409 Å³
Starting moments: Σ|m| = 11.93 μB on 5 of 40 sites
SCF iter   1: dr2=8.06e2  M=3.332 μB ∫|m|=3.546 μB
SCF iter   2: dr2=5.70e1  M=9.000 μB ∫|m|=9.648 μB
SCF iter   9: dr2=5.96e-2  M=13.000 μB ∫|m|=13.208 μB
SCF iter  16: F=-78420.695597 eV  dr2=2.26e-5  M=13.000 μB ∫|m|=13.201 μB
SCF converged after 16 iterations
Magnetization: 13.0000 μB (191.0000 up, 178.0000 down)
Absolute magnetization: 13.1673 μB (∫|ρ↑−ρ↓|, with the PAW one-centre terms)
E sigma→0 (E₀):  -78420.695597 eV

Our DFT code, spin-polarised r²SCAN+U with U in eV of Co 4.13, Cu 5.81, Mn 11.84, Pt 3.9, polymorph S492, seeded moments: free atoms (some lines and columns)
Crystal: 40 atoms, lattice volume = 539.405 Å³
Starting moments: Σ|m| = 15 μB on 6 of 40 sites
SCF iter   1: F=-78008.212770 eV  dr2=5.17e2  M=7.949 μB ∫|m|=8.635 μB
SCF iter   2: F=-78238.329377 eV  dr2=2.33e2  M=15.000 μB ∫|m|=15.038 μB
SCF iter  29: F=-78416.787104 eV  dr2=1.62e-2  M=12.904 μB ∫|m|=13.088 μB
SCF iter  56: F=-78416.794420 eV  dr2=4.63e-6  M=12.880 μB ∫|m|=13.091 μB
SCF converged after 56 iterations
Magnetization: 12.8802 μB (190.9401 up, 178.0599 down)
Absolute magnetization: 13.0797 μB (∫|ρ↑−ρ↓|, with the PAW one-centre terms)
E sigma→0 (E₀):  -78416.791180 eV

Our DFT code, spin-polarised r²SCAN+U with U in eV of Co 4.13, Cu 5.81, Mn 11.84, Pt 3.9, polymorph S492, seeded moments: nominal charges (some lines and columns)
Crystal: 40 atoms, lattice volume = 539.405 Å³
Starting moments: Σ|m| = 14.25 μB on 6 of 40 sites
SCF iter   1: dr2=4.89e2  M=8.961 μB ∫|m|=9.474 μB
SCF iter   2: dr2=2.79e2  M=11.004 μB ∫|m|=11.611 μB
SCF iter  21: F=-78415.703739 eV  dr2=1.20e-2  M=14.153 μB ∫|m|=14.281 μB
SCF iter  40: F=-78415.720081 eV  dr2=6.84e-6  M=14.354 μB ∫|m|=14.482 μB
SCF converged after 40 iterations
Magnetization: 14.3536 μB (191.6768 up, 177.3232 down)
Absolute magnetization: 14.4706 μB (∫|ρ↑−ρ↓|, with the PAW one-centre terms)
E sigma→0 (E₀):  -78415.712809 eV

Our DFT code, spin-polarised r²SCAN+U with U in eV of Co 4.13, Cu 5.81, Mn 11.84, Pt 3.9, polymorph S492, seeded moments: last state (some lines and columns)
Crystal: 40 atoms, lattice volume = 539.405 Å³
Starting moments: Σ|m| = 11.47 μB on 5 of 40 sites
SCF iter   1: dr2=4.88e2  M=6.233 μB ∫|m|=6.928 μB
SCF iter   2: dr2=6.45e1  M=11.843 μB ∫|m|=11.917 μB
SCF iter  19: F=-78417.040229 eV  dr2=7.55e-3  M=12.798 μB ∫|m|=13.003 μB
SCF iter  37: F=-78417.046996 eV  dr2=2.14e-6  M=12.857 μB ∫|m|=13.090 μB
SCF converged after 37 iterations
Magnetization: 12.8570 μB (190.9285 up, 178.0715 down)
Absolute magnetization: 13.0719 μB (∫|ρ↑−ρ↓|, with the PAW one-centre terms)
E sigma→0 (E₀):  -78417.043365 eV

Our DFT code, spin-polarised r²SCAN+U with U in eV of Co 3.78, Cu 2.07, Mn 2.84, Pt 2.8, polymorph S675, seeded moments: free atoms (some lines and columns)
Crystal: 40 atoms, lattice volume = 542.853 Å³
Starting moments: Σ|m| = 15 μB on 6 of 40 sites
SCF iter   1: F=-77722.853250 eV  dr2=8.37e2  M=3.484 μB ∫|m|=4.447 μB
SCF iter   2: F=-78337.742827 eV  dr2=1.05e2  M=14.991 μB ∫|m|=15.091 μB
SCF iter  17: F=-78421.130921 eV  dr2=2.38e-4  M=13.000 μB ∫|m|=13.186 μB
SCF iter  33: F=-78421.136368 eV  dr2=4.15e-6  M=13.000 μB ∫|m|=13.186 μB
SCF converged after 33 iterations
Magnetization: 13.0000 μB (191.0000 up, 178.0000 down)
Absolute magnetization: 13.1664 μB (∫|ρ↑−ρ↓|, with the PAW one-centre terms)
E sigma→0 (E₀):  -78421.136368 eV

Our DFT code, spin-polarised r²SCAN+U with U in eV of Co 3.78, Cu 2.07, Mn 2.84, Pt 2.8, polymorph S675, seeded moments: nominal charges (some lines and columns)
Crystal: 40 atoms, lattice volume = 542.853 Å³
Starting moments: Σ|m| = 14.25 μB on 6 of 40 sites
SCF iter   1: dr2=8.29e2  M=4.462 μB ∫|m|=5.217 μB
SCF iter   2: dr2=6.07e1  M=10.965 μB ∫|m|=11.443 μB
SCF iter  11: F=-78420.604443 eV  dr2=7.72e-2  M=13.000 μB ∫|m|=13.451 μB
SCF iter  20: F=-78420.786949 eV  dr2=7.93e-6  M=13.000 μB ∫|m|=13.162 μB
SCF converged after 20 iterations
Magnetization: 13.0000 μB (191.0000 up, 178.0000 down)
Absolute magnetization: 13.1487 μB (∫|ρ↑−ρ↓|, with the PAW one-centre terms)
E sigma→0 (E₀):  -78420.786949 eV

Our DFT code, spin-polarised r²SCAN+U with U in eV of Co 3.78, Cu 2.07, Mn 2.84, Pt 2.8, polymorph S675, seeded moments: last state (some lines and columns)
Crystal: 40 atoms, lattice volume = 542.853 Å³
Starting moments: Σ|m| = 11.86 μB on 5 of 40 sites
SCF iter   1: dr2=8.36e2  M=2.993 μB ∫|m|=3.184 μB
SCF iter   2: dr2=7.35e1  M=9.005 μB ∫|m|=9.530 μB
SCF iter   9: dr2=8.22e-3  M=13.000 μB ∫|m|=13.172 μB
SCF iter  17: F=-78421.147612 eV  dr2=6.19e-6  M=13.000 μB ∫|m|=13.186 μB
SCF converged after 17 iterations
Magnetization: 13.0000 μB (191.0000 up, 178.0000 down)
Absolute magnetization: 13.1662 μB (∫|ρ↑−ρ↓|, with the PAW one-centre terms)
E sigma→0 (E₀):  -78421.147612 eV

Our DFT code, spin-polarised r²SCAN+U with U in eV of Co 3.85, Cu 2.77, Mn 2.8, Pt 3.05, polymorph S696, seeded moments: free atoms (some lines and columns)
Crystal: 40 atoms, lattice volume = 543.612 Å³
Starting moments: Σ|m| = 15 μB on 6 of 40 sites
SCF iter   1: F=-77706.464780 eV  dr2=8.54e2  M=2.875 μB ∫|m|=4.581 μB
SCF iter   2: F=-78320.186234 eV  dr2=1.28e2  M=14.443 μB ∫|m|=14.552 μB
SCF iter  13: F=-78420.826623 eV  dr2=4.76e-2  M=13.000 μB ∫|m|=13.175 μB
SCF iter  24: F=-78420.847437 eV  dr2=5.07e-6  M=13.000 μB ∫|m|=13.182 μB
SCF converged after 24 iterations
Magnetization: 13.0000 μB (191.0000 up, 178.0000 down)
Absolute magnetization: 13.1630 μB (∫|ρ↑−ρ↓|, with the PAW one-centre terms)
E sigma→0 (E₀):  -78420.847437 eV

Our DFT code, spin-polarised r²SCAN+U with U in eV of Co 3.85, Cu 2.77, Mn 2.8, Pt 3.05, polymorph S696, seeded moments: nominal charges (some lines and columns)
Crystal: 40 atoms, lattice volume = 543.612 Å³
Starting moments: Σ|m| = 14.25 μB on 6 of 40 sites
SCF iter   1: dr2=8.44e2  M=3.335 μB ∫|m|=4.582 μB
SCF iter   2: dr2=8.84e1  M=11.982 μB ∫|m|=12.370 μB
SCF iter  35: F=-78420.074250 eV  dr2=6.94e-1  M=13.000 μB ∫|m|=13.375 μB
SCF iter  68: F=-78420.503989 eV  dr2=5.68e-6  M=13.000 μB ∫|m|=13.176 μB
SCF converged after 68 iterations
Magnetization: 13.0000 μB (191.0000 up, 178.0000 down)
Absolute magnetization: 13.1588 μB (∫|ρ↑−ρ↓|, with the PAW one-centre terms)
E sigma→0 (E₀):  -78420.503989 eV

Our DFT code, spin-polarised r²SCAN+U with U in eV of Co 3.85, Cu 2.77, Mn 2.8, Pt 3.05, polymorph S696, seeded moments: last state (some lines and columns)
Crystal: 40 atoms, lattice volume = 543.612 Å³
Starting moments: Σ|m| = 11.84 μB on 5 of 40 sites
SCF iter   1: dr2=8.48e2  M=2.944 μB ∫|m|=3.168 μB
SCF iter   2: dr2=7.15e1  M=9.364 μB ∫|m|=9.862 μB
SCF iter   9: dr2=6.68e-2  M=13.000 μB ∫|m|=13.187 μB
SCF iter  16: F=-78420.931746 eV  dr2=6.69e-6  M=13.000 μB ∫|m|=13.197 μB
SCF converged after 16 iterations
Magnetization: 13.0000 μB (191.0000 up, 178.0000 down)
Absolute magnetization: 13.1748 μB (∫|ρ↑−ρ↓|, with the PAW one-centre terms)
E sigma→0 (E₀):  -78420.931746 eV
